# Phonons of F1-1 in DFT: LiPa2Cr6CuO24

Calculated with VASP (r²SCAN+rVV10) and phonopy.

## The displacements

| Run | Atom | Displacement (Å) | Energy above the undisplaced cell (meV) | Restoring force over displacement (eV/Å²) | Electronic steps |
| --- | --- | --- | --- | --- | --- |
| 1 | Li 1 | 0.0101 −0.0173 −0.0001 | 0.60 | 2.447 | 30 |
| 2 | Li 1 | −0.0200 −0.0001 0.0001 | 0.39 | 2.825 | 16 |
| 3 | Li 1 | −0.0096 0.0056 −0.0167 | 0.51 | 2.648 | 17 |
| 4 | O 2 | 0.0101 −0.0173 −0.0001 | 1.49 | 7.370 | 16 |
| 5 | O 2 | −0.0200 −0.0001 0.0001 | 2.00 | 10.292 | 19 |
| 6 | O 2 | −0.0096 0.0056 −0.0167 | 2.26 | 11.283 | 18 |
| 7 | O 3 | 0.0101 −0.0173 −0.0001 | 5.63 | 28.435 | 19 |
| 8 | O 3 | −0.0200 −0.0001 0.0001 | 1.64 | 8.342 | 76 |
| 9 | O 3 | −0.0096 0.0056 −0.0167 | 1.02 | 5.183 | 20 |
| 10 | O 4 | 0.0101 −0.0173 −0.0001 | 3.60 | 17.894 | 19 |
| 11 | O 4 | −0.0200 −0.0001 0.0001 | 1.54 | 7.882 | 38 |
| 12 | O 4 | −0.0096 0.0056 −0.0167 | 8.44 | 42.276 | 51 |
| 13 | O 5 | 0.0101 −0.0173 −0.0001 | 1.97 | 10.205 | 71 |
| 14 | O 5 | −0.0200 −0.0001 0.0001 | 2.74 | 13.410 | 184 |
| 15 | O 5 | −0.0096 0.0056 −0.0167 | 5.95 | 29.701 | 117 |
| 16 | O 6 | 0.0101 −0.0173 −0.0001 | 2.50 | 13.603 | 199 |
| 17 | O 6 | −0.0200 −0.0001 0.0001 | 1.42 | 7.363 | 24 |
| 18 | O 6 | −0.0096 0.0056 −0.0167 | 1.68 | 9.044 | 17 |
| 19 | O 7 | 0.0101 −0.0173 −0.0001 | 2.05 | 10.022 | 20 |
| 20 | O 7 | −0.0200 −0.0001 0.0001 | 2.56 | 13.092 | 15 |
| 21 | O 7 | −0.0096 0.0056 −0.0167 | 5.18 | 25.895 | 20 |
| 22 | O 8 | 0.0101 −0.0173 −0.0001 | 2.63 | 13.046 | 19 |
| 23 | O 8 | −0.0200 −0.0001 0.0001 | 1.48 | 7.278 | 43 |
| 24 | O 8 | −0.0096 0.0056 −0.0167 | 1.79 | 8.601 | 23 |
| 25 | O 9 | 0.0101 −0.0173 −0.0001 | 7.89 | 39.969 | 19 |
| 26 | O 9 | −0.0200 −0.0001 0.0001 | 1.02 | 5.211 | 17 |
| 27 | O 9 | −0.0096 0.0056 −0.0167 | 2.64 | 13.298 | 17 |
| 28 | O 10 | 0.0101 −0.0173 −0.0001 | 1.25 | 7.059 | 15 |
| 29 | O 10 | −0.0200 −0.0001 0.0001 | 3.54 | 16.921 | 18 |
| 30 | O 10 | −0.0096 0.0056 −0.0167 | 2.04 | 11.444 | 19 |
| 31 | O 11 | 0.0101 −0.0173 −0.0001 | 1.53 | 7.305 | 16 |
| 32 | O 11 | −0.0200 −0.0001 0.0001 | 1.92 | 10.109 | 27 |
| 33 | O 11 | −0.0096 0.0056 −0.0167 | 2.09 | 10.605 | 19 |
| 34 | O 12 | 0.0101 −0.0173 −0.0001 | 1.03 | 5.178 | 29 |
| 35 | O 12 | −0.0200 −0.0001 0.0001 | 5.27 | 26.741 | 20 |
| 36 | O 12 | −0.0096 0.0056 −0.0167 | 1.49 | 7.648 | 17 |
| 37 | O 13 | 0.0101 −0.0173 −0.0001 | 5.44 | 26.703 | 17 |
| 38 | O 13 | −0.0200 −0.0001 0.0001 | 7.73 | 39.992 | 28 |
| 39 | O 13 | −0.0096 0.0056 −0.0167 | 2.51 | 12.694 | 37 |
| 40 | O 14 | 0.0101 −0.0173 −0.0001 | 3.20 | 16.853 | 16 |
| 41 | O 14 | −0.0200 −0.0001 0.0001 | 1.63 | 7.618 | 37 |
| 42 | O 14 | −0.0096 0.0056 −0.0167 | 8.42 | 41.773 | 5 |
| 43 | O 15 | 0.0101 −0.0173 −0.0001 | 1.54 | 7.570 | 16 |
| 44 | O 15 | −0.0200 −0.0001 0.0001 | 1.38 | 6.982 | 155 |
| 45 | O 15 | −0.0096 0.0056 −0.0167 | 4.82 | 24.637 | 52 |
| 46 | O 16 | 0.0101 −0.0173 −0.0001 | 0.87 | 4.893 | 67 |
| 47 | O 16 | −0.0200 −0.0001 0.0001 | 6.29 | 31.779 | 17 |
| 48 | O 16 | −0.0096 0.0056 −0.0167 | 1.47 | 7.690 | 19 |
| 49 | O 17 | 0.0101 −0.0173 −0.0001 | 8.47 | 40.067 | 16 |
| 50 | O 17 | −0.0200 −0.0001 0.0001 | 0.89 | 4.880 | 16 |
| 51 | O 17 | −0.0096 0.0056 −0.0167 | 2.37 | 12.884 | 17 |
| 52 | O 18 | 0.0101 −0.0173 −0.0001 | 2.56 | 13.259 | 25 |
| 53 | O 18 | −0.0200 −0.0001 0.0001 | 5.68 | 28.416 | 18 |
| 54 | O 18 | −0.0096 0.0056 −0.0167 | 3.33 | 16.448 | 15 |
| 55 | O 19 | 0.0101 −0.0173 −0.0001 | 6.21 | 31.737 | 16 |
| 56 | O 19 | −0.0200 −0.0001 0.0001 | 8.31 | 40.214 | 19 |
| 57 | O 19 | −0.0096 0.0056 −0.0167 | 2.63 | 13.573 | 16 |
| 58 | O 20 | 0.0101 −0.0173 −0.0001 | 1.64 | 7.916 | 18 |
| 59 | O 20 | −0.0200 −0.0001 0.0001 | 1.53 | 7.332 | 40 |
| 60 | O 20 | −0.0096 0.0056 −0.0167 | 5.20 | 24.980 | 17 |
| 61 | O 21 | 0.0101 −0.0173 −0.0001 | 1.60 | 8.226 | 16 |
| 62 | O 21 | −0.0200 −0.0001 0.0001 | 2.66 | 13.730 | 19 |
| 63 | O 21 | −0.0096 0.0056 −0.0167 | 1.42 | 7.159 | 54 |
| 64 | O 22 | 0.0101 −0.0173 −0.0001 | 1.68 | 8.380 | 18 |
| 65 | O 22 | −0.0200 −0.0001 0.0001 | 2.67 | 13.267 | 38 |
| 66 | O 22 | −0.0096 0.0056 −0.0167 | 1.48 | 7.242 | 15 |
| 68 | O 23 | −0.0200 −0.0001 0.0001 | 3.46 | 17.953 | 15 |
| 69 | O 23 | −0.0096 0.0056 −0.0167 | 2.46 | 11.964 | 15 |
| 70 | O 24 | 0.0101 −0.0173 −0.0001 | 2.68 | 13.724 | 41 |
| 71 | O 24 | −0.0200 −0.0001 0.0001 | 5.11 | 24.994 | 17 |
| 72 | O 24 | −0.0096 0.0056 −0.0167 | 3.09 | 15.347 | 21 |
| 73 | O 25 | 0.0101 −0.0173 −0.0001 | 5.02 | 25.011 | 17 |
| 74 | O 25 | −0.0200 −0.0001 0.0001 | 1.63 | 8.302 | 60 |
| 75 | O 25 | −0.0096 0.0056 −0.0167 | 1.00 | 4.863 | 18 |
| 76 | Cr 26 | 0.0101 −0.0173 −0.0001 | 12.67 | 63.881 | 17 |
| 77 | Cr 26 | −0.0200 −0.0001 0.0001 | 12.55 | 61.539 | 38 |
| 78 | Cr 26 | −0.0096 0.0056 −0.0167 | 14.47 | 70.817 | 20 |
| 79 | Cr 27 | 0.0101 −0.0173 −0.0001 | 9.54 | 47.086 | 16 |
| 80 | Cr 27 | −0.0200 −0.0001 0.0001 | 12.82 | 63.970 | 19 |
| 81 | Cr 27 | −0.0096 0.0056 −0.0167 | 10.28 | 51.219 | 15 |
| 82 | Cr 28 | 0.0101 −0.0173 −0.0001 | 12.46 | 61.531 | 15 |
| 83 | Cr 28 | −0.0200 −0.0001 0.0001 | 9.42 | 47.009 | 19 |
| 84 | Cr 28 | −0.0096 0.0056 −0.0167 | 12.46 | 63.321 | 15 |
| 85 | Cr 29 | 0.0101 −0.0173 −0.0001 | 10.04 | 50.002 | 19 |
| 86 | Cr 29 | −0.0200 −0.0001 0.0001 | 12.49 | 63.388 | 18 |
| 87 | Cr 29 | −0.0096 0.0056 −0.0167 | 10.81 | 53.507 | 46 |
| 88 | Cr 30 | 0.0101 −0.0173 −0.0001 | 13.09 | 66.718 | 17 |
| 89 | Cr 30 | −0.0200 −0.0001 0.0001 | 9.92 | 49.859 | 17 |
| 90 | Cr 30 | −0.0096 0.0056 −0.0167 | 12.03 | 59.917 | 54 |
| 91 | Cr 31 | 0.0101 −0.0173 −0.0001 | 12.68 | 63.330 | 19 |
| 92 | Cr 31 | −0.0200 −0.0001 0.0001 | 13.24 | 66.784 | 22 |
| 93 | Cr 31 | −0.0096 0.0056 −0.0167 | 12.77 | 63.782 | 17 |
| 94 | Cu 32 | 0.0101 −0.0173 −0.0001 | 1.30 | 5.998 | 18 |
| 95 | Cu 32 | −0.0200 −0.0001 0.0001 | 1.15 | 6.000 | 33 |
| 96 | Cu 32 | −0.0096 0.0056 −0.0167 | 1.03 | 5.599 | 18 |
| 97 | Pa 33 | 0.0101 −0.0173 −0.0001 | 4.85 | 24.519 | 59 |
| 98 | Pa 33 | −0.0200 −0.0001 0.0001 | 4.97 | 24.522 | 18 |
| 99 | Pa 33 | −0.0096 0.0056 −0.0167 | 5.08 | 24.980 | 18 |
| 100 | Pa 34 | 0.0101 −0.0173 −0.0001 | 4.80 | 24.403 | 19 |
| 101 | Pa 34 | −0.0200 −0.0001 0.0001 | 4.92 | 24.389 | 40 |
| 102 | Pa 34 | −0.0096 0.0056 −0.0167 | 4.98 | 24.970 | 16 |
| 103 | Li 1 | −0.0101 0.0173 0.0001 | 0.47 | 2.650 | 82 |
| 104 | Li 1 | 0.0200 0.0001 −0.0001 | 0.59 | 2.299 | 17 |
| 105 | Li 1 | 0.0096 −0.0056 0.0167 | 0.58 | 2.542 | 18 |
| 106 | O 2 | −0.0101 0.0173 0.0001 | 1.40 | 7.358 | 190 |
| 107 | O 2 | 0.0200 0.0001 −0.0001 | 2.14 | 10.430 | 134 |
| 108 | O 2 | 0.0096 −0.0056 0.0167 | 2.24 | 11.280 | 19 |
| 109 | O 3 | −0.0101 0.0173 0.0001 | 5.25 | 26.072 | 18 |
| 110 | O 3 | 0.0200 0.0001 −0.0001 | 1.67 | 8.261 | 26 |
| 111 | O 3 | 0.0096 −0.0056 0.0167 | 1.01 | 5.076 | 33 |
| 112 | O 4 | −0.0101 0.0173 0.0001 | 3.50 | 17.642 | 44 |
| 113 | O 4 | 0.0200 0.0001 −0.0001 | 1.52 | 7.678 | 18 |
| 114 | O 4 | 0.0096 −0.0056 0.0167 | 9.34 | 46.558 | 27 |
| 115 | O 5 | −0.0101 0.0173 0.0001 | 2.12 | 10.346 | 18 |
| 116 | O 5 | 0.0200 0.0001 −0.0001 | 2.61 | 13.375 | 51 |
| 117 | O 5 | 0.0096 −0.0056 0.0167 | 5.42 | 27.217 | 87 |
| 118 | O 6 | −0.0101 0.0173 0.0001 | 2.81 | 13.422 | 18 |
| 119 | O 6 | 0.0200 0.0001 −0.0001 | 1.46 | 7.293 | 17 |
| 120 | O 6 | 0.0096 −0.0056 0.0167 | 1.90 | 8.968 | 147 |
| 121 | O 7 | −0.0101 0.0173 0.0001 | 1.91 | 9.845 | 17 |
| 122 | O 7 | 0.0200 0.0001 −0.0001 | 2.66 | 13.100 | 26 |
| 123 | O 7 | 0.0096 −0.0056 0.0167 | 5.62 | 28.310 | 16 |
| 124 | O 8 | −0.0101 0.0173 0.0001 | 2.59 | 13.114 | 16 |
| 125 | O 8 | 0.0200 0.0001 −0.0001 | 1.42 | 7.302 | 17 |
| 126 | O 8 | 0.0096 −0.0056 0.0167 | 1.65 | 8.670 | 16 |
| 127 | O 9 | −0.0101 0.0173 0.0001 | 7.36 | 36.437 | 15 |
| 128 | O 9 | 0.0200 0.0001 −0.0001 | 1.03 | 5.059 | 16 |
| 129 | O 9 | 0.0096 −0.0056 0.0167 | 2.63 | 13.077 | 17 |
| 130 | O 10 | −0.0101 0.0173 0.0001 | 1.61 | 7.237 | 31 |
| 131 | O 10 | 0.0200 0.0001 −0.0001 | 3.23 | 17.018 | 21 |
| 132 | O 10 | 0.0096 −0.0056 0.0167 | 2.52 | 11.450 | 31 |
| 133 | O 11 | −0.0101 0.0173 0.0001 | 1.39 | 7.309 | 54 |
| 134 | O 11 | 0.0200 0.0001 −0.0001 | 2.09 | 9.945 | 16 |
| 135 | O 11 | 0.0096 −0.0056 0.0167 | 2.15 | 10.612 | 17 |
| 136 | O 12 | −0.0101 0.0173 0.0001 | 1.02 | 5.046 | 19 |
| 137 | O 12 | 0.0200 0.0001 −0.0001 | 5.79 | 28.634 | 18 |
| 138 | O 12 | 0.0096 −0.0056 0.0167 | 1.54 | 7.505 | 19 |
| 139 | O 13 | −0.0101 0.0173 0.0001 | 5.61 | 28.563 | 17 |
| 140 | O 13 | 0.0200 0.0001 −0.0001 | 7.46 | 36.421 | 18 |
| 141 | O 13 | 0.0096 −0.0056 0.0167 | 2.56 | 12.700 | 94 |
| 142 | O 14 | −0.0101 0.0173 0.0001 | 3.56 | 16.917 | 19 |
| 143 | O 14 | 0.0200 0.0001 −0.0001 | 1.40 | 7.690 | 19 |
| 144 | O 14 | 0.0096 −0.0056 0.0167 | 7.52 | 38.074 | 18 |
| 145 | O 15 | −0.0101 0.0173 0.0001 | 1.52 | 7.713 | 18 |
| 146 | O 15 | 0.0200 0.0001 −0.0001 | 1.44 | 7.186 | 17 |
| 147 | O 15 | 0.0096 −0.0056 0.0167 | 4.77 | 23.385 | 19 |
| 148 | O 16 | −0.0101 0.0173 0.0001 | 1.12 | 5.091 | 17 |
| 149 | O 16 | 0.0200 0.0001 −0.0001 | 6.00 | 29.737 | 18 |
| 150 | O 16 | 0.0096 −0.0056 0.0167 | 1.64 | 7.928 | 16 |
| 151 | O 17 | −0.0101 0.0173 0.0001 | 8.30 | 43.790 | 15 |
| 152 | O 17 | 0.0200 0.0001 −0.0001 | 1.09 | 5.071 | 19 |
| 153 | O 17 | 0.0096 −0.0056 0.0167 | 2.84 | 13.098 | 16 |
| 154 | O 18 | −0.0101 0.0173 0.0001 | 2.85 | 13.833 | 18 |
| 155 | O 18 | 0.0200 0.0001 −0.0001 | 5.20 | 26.081 | 18 |
| 156 | O 18 | 0.0096 −0.0056 0.0167 | 3.16 | 16.073 | 29 |
| 157 | O 19 | −0.0101 0.0173 0.0001 | 6.06 | 29.718 | 17 |
| 158 | O 19 | 0.0200 0.0001 −0.0001 | 8.49 | 43.913 | 65 |
| 159 | O 19 | 0.0096 −0.0056 0.0167 | 2.79 | 13.620 | 19 |
| 160 | O 20 | −0.0101 0.0173 0.0001 | 1.50 | 7.714 | 17 |
| 161 | O 20 | 0.0200 0.0001 −0.0001 | 1.35 | 7.092 | 40 |
| 162 | O 20 | 0.0096 −0.0056 0.0167 | 5.04 | 26.208 | 21 |
| 163 | O 21 | −0.0101 0.0173 0.0001 | 1.71 | 8.365 | 16 |
| 164 | O 21 | 0.0200 0.0001 −0.0001 | 2.70 | 13.167 | 24 |
| 165 | O 21 | 0.0096 −0.0056 0.0167 | 1.42 | 7.216 | 17 |
| 166 | O 22 | −0.0101 0.0173 0.0001 | 1.64 | 8.266 | 17 |
| 167 | O 22 | 0.0200 0.0001 −0.0001 | 2.68 | 13.730 | 16 |
| 168 | O 22 | 0.0096 −0.0056 0.0167 | 1.42 | 7.307 | 16 |
| 169 | O 23 | −0.0101 0.0173 0.0001 | 1.32 | 7.182 | 27 |
| 170 | O 23 | 0.0200 0.0001 −0.0001 | 3.70 | 17.659 | 17 |
| 171 | O 23 | 0.0096 −0.0056 0.0167 | 2.32 | 11.889 | 21 |
| 172 | O 24 | −0.0101 0.0173 0.0001 | 2.69 | 13.163 | 17 |
| 173 | O 24 | 0.0200 0.0001 −0.0001 | 5.31 | 27.204 | 19 |
| 174 | O 24 | 0.0096 −0.0056 0.0167 | 3.12 | 15.815 | 18 |
| 175 | O 25 | −0.0101 0.0173 0.0001 | 5.43 | 27.280 | 16 |
| 176 | O 25 | 0.0200 0.0001 −0.0001 | 1.66 | 8.348 | 17 |
| 177 | O 25 | 0.0096 −0.0056 0.0167 | 0.97 | 5.003 | 15 |
| 178 | Cr 26 | −0.0101 0.0173 0.0001 | 12.62 | 62.680 | 42 |
| 179 | Cr 26 | 0.0200 0.0001 −0.0001 | 12.75 | 65.045 | 18 |
| 180 | Cr 26 | 0.0096 −0.0056 0.0167 | 12.96 | 66.385 | 19 |
| 181 | Cr 27 | −0.0101 0.0173 0.0001 | 9.96 | 50.456 | 16 |
| 182 | Cr 27 | 0.0200 0.0001 −0.0001 | 12.51 | 62.719 | 31 |
| 183 | Cr 27 | 0.0096 −0.0056 0.0167 | 10.93 | 54.946 | 73 |
| 184 | Cr 28 | −0.0101 0.0173 0.0001 | 12.84 | 64.988 | 19 |
| 185 | Cr 28 | 0.0200 0.0001 −0.0001 | 10.06 | 50.404 | 18 |
| 186 | Cr 28 | 0.0096 −0.0056 0.0167 | 12.68 | 62.423 | 17 |
| 187 | Cr 29 | −0.0101 0.0173 0.0001 | 9.30 | 46.774 | 17 |
| 188 | Cr 29 | 0.0200 0.0001 −0.0001 | 13.13 | 64.685 | 17 |
| 189 | Cr 29 | 0.0096 −0.0056 0.0167 | 9.84 | 49.834 | 17 |
| 190 | Cr 30 | −0.0101 0.0173 0.0001 | 12.88 | 63.273 | 18 |
| 191 | Cr 30 | 0.0200 0.0001 −0.0001 | 9.38 | 46.687 | 22 |
| 192 | Cr 30 | 0.0096 −0.0056 0.0167 | 12.09 | 60.693 | 15 |
| 193 | Cr 31 | −0.0101 0.0173 0.0001 | 12.92 | 64.695 | 17 |
| 194 | Cr 31 | 0.0200 0.0001 −0.0001 | 12.75 | 63.300 | 15 |
| 195 | Cr 31 | 0.0096 −0.0056 0.0167 | 13.54 | 67.905 | 18 |
| 196 | Cu 32 | −0.0101 0.0173 0.0001 | 1.10 | 6.086 | 56 |
| 197 | Cu 32 | 0.0200 0.0001 −0.0001 | 1.26 | 6.089 | 19 |
| 198 | Cu 32 | 0.0096 −0.0056 0.0167 | 1.18 | 5.472 | 16 |
| 199 | Pa 33 | −0.0101 0.0173 0.0001 | 4.89 | 24.444 | 17 |
| 200 | Pa 33 | 0.0200 0.0001 −0.0001 | 4.81 | 24.430 | 19 |
| 201 | Pa 33 | 0.0096 −0.0056 0.0167 | 4.93 | 25.221 | 20 |
| 202 | Pa 34 | −0.0101 0.0173 0.0001 | 4.96 | 24.450 | 17 |
| 203 | Pa 34 | 0.0200 0.0001 −0.0001 | 4.83 | 24.429 | 40 |
| 204 | Pa 34 | 0.0096 −0.0056 0.0167 | 4.97 | 24.834 | 18 |

## The run that the report quotes

```
DAV:  16    -0.478763467153E+03    0.33472E-05   -0.17256E-04  5816   0.980E-02    0.501E-02
DAV:  17    -0.478763464869E+03    0.22837E-05   -0.39179E-05  5648   0.565E-02    0.393E-02
DAV:  18    -0.478763476134E+03   -0.11265E-04   -0.56777E-05  5536   0.770E-02    0.314E-02
DAV:  19    -0.478763473942E+03    0.21915E-05   -0.23604E-05  5536   0.326E-02    0.271E-02
DAV:  20    -0.478763465300E+03    0.86421E-05   -0.14810E-05  3464   0.395E-02    0.973E-03
DAV:  21    -0.478763464108E+03    0.11926E-05   -0.12862E-05  4872   0.235E-02    0.691E-03
DAV:  22    -0.478763463412E+03    0.69548E-06   -0.14346E-06  2728   0.201E-02
   1 F= -.47876346E+03 E0= -.47876346E+03  d E =-.432766E-17
```

```
  FREE ENERGIE OF THE ION-ELECTRON SYSTEM (eV)
  ---------------------------------------------------
  free  energy   TOTEN  =      -478.76346341 eV

  energy  without entropy=     -478.76346341  energy(sigma->0) =     -478.76346341
 POSITION                                       TOTAL-FORCE (eV/Angst)
 -----------------------------------------------------------------------------------
      0.11021     -5.20554     -6.26691        -0.036716     -0.001869      0.016843
      0.35535     -3.51292     -2.41595         0.001195      0.016003     -0.009552
     -3.01976     -3.79017     -3.43764        -0.002719      0.003545      0.002730
     -3.46424      1.20485     -5.00883        -0.007430      0.013843     -0.027141
     -1.49188     -5.87863     -2.41763        -0.010012     -0.004335     -0.007916
      1.48075     -6.29647     -2.43101         0.006616     -0.023689     -0.031490
     -2.79838     -2.02500     -0.94414         0.003743     -0.004782      0.000399
     -5.74013     -1.56253     -0.93007        -0.077185      0.015958      0.004944
     -8.00210     -1.38889     -3.87500        -0.000346      0.002724      0.001161
     -7.26181      0.10899     -6.17987         0.014446     -0.009788     -0.024626
     -4.66836     -4.34243     -0.94483        -0.001996     -0.004978      0.002278
     -3.69186     -6.35993     -3.91817        -0.005373     -0.004656      0.002862
     -1.54239     -0.13825     -3.88113        -0.005899     -0.000268      0.001652
     -9.90589      1.36982     -6.16209        -0.140355      0.080333     -0.132507
     -9.68182     -1.55205     -6.17774         0.002228     -0.002065     -0.004347
     -5.15490      1.07341     -7.37087         0.019513      0.013071      0.001384
     -0.87153     -3.81401     -7.41222         0.006991      0.000341      0.001673
     -6.11279     -3.26235     -3.42081        -0.001047     -0.004476     -0.002922
     -7.24483     -5.08296     -7.40673        -0.835769      0.293333      0.091022
     -8.20140     -3.71147     -5.03125        -0.001724     -0.006559     -0.006154
     -4.67918     -4.39142     -7.85527        -0.245346     -0.136187     -0.002554
     -4.10637     -0.84749     -3.41854         0.004112      0.000739      0.000886
     -1.57541     -5.35942     -5.05379         0.000046      0.005312      0.005321
     -2.74717     -1.92989     -7.85215         0.026570      0.006452      0.008762
     -5.84300     -1.48927     -7.83652        -0.012277      0.013276      0.009414
     -3.02164      0.43856     -3.69793         0.009659      0.004287      0.044496
     -2.45074     -5.36994     -3.73591         0.008382      0.003269     -0.006927
     -7.76628     -2.96083     -3.70822        -0.002524     -0.002174      0.005263
     -6.39041      0.10096     -7.52509        -0.031810     -0.006560      0.016316
    -10.13109     -2.29103     -7.52666        -0.012348      0.005526     -0.002509
    -10.35015      2.14235     -7.49969         1.338148     -0.209729     -0.009619
     -8.94401     -0.03246     -5.10387        -0.011017      0.018542     -0.013256
     -4.40852     -2.63872     -2.23662         0.006415      0.014807      0.014431
      0.12036     -5.23429     -1.12243        -0.006174     -0.089245      0.049684
 -----------------------------------------------------------------------------------
    total drift:                               -0.004053     -0.003572     -0.004597
```

## Frequencies at the wave vectors that the supercell holds, in THz

Further known sources of error: the PAW files or their frozen cores; the phonons' missing dipole–dipole term.
